# A shear to the peak of the stress for F1-1: CrGaS3O12

Its self-consistent runs, the preliminary ones and those for corrections included. Energies and band edges depend on the cutoff and k-points, and different programs and functionals share no zero. A gap that is reported also takes in k-points off these meshes
| Program | Functional | Cutoff (eV) | Cell | Å³/atom | k-points | Energy (eV) | Band edges on its mesh (eV) | Pressure (GPa) | Largest force (eV/Å) |
| --- | --- | --- | --- | --- | --- | --- | --- | --- | --- |
| Our DFT code | r2scan+rvv10 (spin) | 500 | Ga2Cr2S6O24 | 12.081 | 6 | −33407.06605 | 4.0889 7.4656 | 0.458 | 0.1988 |
| Our DFT code | r2scan+rvv10 (spin) | 500 | Ga2Cr2S6O24 | 12.091 | 6 | −33407.07170 | 4.0833 7.4558 | −0.010 | 0.0094 |
| Our DFT code | r2scan+rvv10 (spin) | 500 | Ga2Cr2S6O24 | 12.091 | 19 | −33407.07181 | 4.0821 7.4392 | −0.010 | 0.0095 |
| Our DFT code | r2scan+rvv10 (spin) | 500 | Ga2Cr2S6O24 | 12.091 | 26 | −33407.06325 | 4.0779 7.4370 | −0.004 | 0.0022 |
| Our DFT code | r2scan+rvv10 (spin) | 500 | Ga2Cr2S6O24 | 12.212 | 26 | −33407.04634 | 3.9323 7.2471 | −0.649 | 0.0012 |
| Our DFT code | r2scan+rvv10 (spin) | 500 | Ga2Cr2S6O24 | 12.212 | 26 | −33407.04532 | 3.9322 7.2433 | −0.703 | 0.0007 |
| Our DFT code | r2scan+rvv10 (spin) | 500 | Ga2Cr2S6O24 | 12.212 | 26 | −33407.04769 | 3.9297 7.2363 | −0.681 | 0.0012 |
| Our DFT code | r2scan+rvv10 (spin) | 500 | Ga2Cr2S6O24 | 12.091 | 26 | −33407.05471 | 4.0776 7.4169 | −0.003 | 0.0009 |
| Our DFT code | r2scan+rvv10 (spin) | 500 | Ga2Cr2S6O24 | 12.091 | 26 | −33407.05888 | 4.0776 7.4329 | 0.030 | 0.0005 |
| Our DFT code | r2scan+rvv10 (spin) | 500 | Ga2Cr2S6O24 | 12.091 | 26 | −33407.06351 | 4.0782 7.4376 | −0.001 | 0.0013 |
| Our DFT code | r2scan+rvv10 (spin) | 500 | Ga2Cr2S6O24 | 12.089 | 26 | −33406.93825 | 4.0691 7.3906 | −0.071 | 0.0003 |
| Our DFT code | r2scan+rvv10 (spin) | 500 | Ga2Cr2S6O24 | 12.075 | 26 | −33406.93819 | 4.0862 7.4115 | 0.002 | 0.0016 |
| Our DFT code | r2scan+rvv10 (spin) | 500 | Ga2Cr2S6O24 | 12.054 | 26 | −33406.53868 | 4.0685 7.3258 | −0.132 | 0.0014 |
| Our DFT code | r2scan+rvv10 (spin) | 500 | Ga2Cr2S6O24 | 12.030 | 26 | −33406.53793 | 4.0980 7.3604 | −0.001 | 0.0017 |
| Our DFT code | r2scan+rvv10 (spin) | 500 | Ga2Cr2S6O24 | 11.985 | 26 | −33405.87406 | 4.0820 7.2712 | −0.141 | 0.0091 |
| Our DFT code | r2scan+rvv10 (spin) | 500 | Ga2Cr2S6O24 | 11.958 | 26 | −33405.87054 | 4.1142 7.3080 | 0.001 | 0.0056 |
| Our DFT code | r2scan+rvv10 (spin) | 500 | Ga2Cr2S6O24 | 11.886 | 26 | −33404.95133 | 4.1189 7.2297 | −0.119 | 0.0068 |
| Our DFT code | r2scan+rvv10 (spin) | 500 | Ga2Cr2S6O24 | 11.862 | 26 | −33404.94522 | 4.1458 7.2536 | −0.036 | 0.0064 |
| Our DFT code | r2scan+rvv10 (spin) | 500 | Ga2Cr2S6O24 | 11.766 | 26 | −33403.80428 | 4.1879 7.1909 | −0.092 | 0.0071 |
| Our DFT code | r2scan+rvv10 (spin) | 500 | Ga2Cr2S6O24 | 11.746 | 26 | −33403.79873 | 4.2047 7.2086 | −0.061 | 0.0104 |
| Our DFT code | r2scan+rvv10 (spin) | 500 | Ga2Cr2S6O24 | 11.667 | 26 | −33403.77292 | 4.2868 7.2832 | 0.105 | 0.0034 |
| Our DFT code | r2scan+rvv10 (spin) | 500 | Ga2Cr2S6O24 | 11.704 | 26 | −33403.78679 | 4.2444 7.2407 | −0.026 | 0.0134 |
| Our DFT code | r2scan+rvv10 (spin) | 500 | Ga2Cr2S6O24 | 11.695 | 26 | −33403.78694 | 4.2553 7.2453 | −0.006 | 0.0110 |
| Our DFT code | r2scan+rvv10 (spin) | 500 | Ga2Cr2S6O24 | 11.527 | 26 | −33402.62024 | 4.3568 6.9300 | −2.539 | 0.0078 |
| Our DFT code | r2scan+rvv10 (spin) | 500 | Ga2Cr2S6O24 | 11.259 | 26 | −33402.90164 | 4.6774 7.3499 | −2.027 | 0.0068 |
| Our DFT code | r2scan+rvv10 (spin) | 500 | Ga2Cr2S6O24 | 10.959 | 26 | −33403.09098 | 5.0613 7.8688 | −0.820 | 0.0039 |
| Our DFT code | r2scan+rvv10 (spin) | 500 | Ga2Cr2S6O24 | 10.835 | 26 | −33403.18690 | 5.2217 8.0751 | −0.559 | 0.0101 |
| Our DFT code | r2scan+rvv10 (spin) | 500 | Ga2Cr2S6O24 | 10.663 | 26 | −33403.17719 | 5.4491 8.3447 | 0.329 | 0.0094 |
| Our DFT code | r2scan+rvv10 (spin) | 500 | Ga2Cr2S6O24 | 10.724 | 26 | −33403.19166 | 5.3660 8.2421 | −0.071 | 0.0103 |
| Our DFT code | r2scan+rvv10 (spin) | 500 | Ga2Cr2S6O24 | 10.717 | 26 | −33403.18810 | 5.3754 8.2520 | −0.002 | 0.0070 |
| Our DFT code | r2scan+rvv10 (spin) | 500 | Ga2Cr2S6O24 | 11.779 | 26 | −33404.39022 | 4.1988 7.2534 | 0.014 | 0.0100 |
| Our DFT code | r2scan+rvv10 (spin) | 500 | Ga2Cr2S6O24 | 11.611 | 26 | −33403.14995 | 4.3289 7.2300 | −0.164 | 0.0102 |
| Our DFT code | r2scan+rvv10 (spin) | 500 | Ga2Cr2S6O24 | 11.563 | 26 | −33403.13121 | 4.3856 7.2784 | −0.080 | 0.0036 |
| Our DFT code | r2scan+rvv10 (spin) | 500 | Ga2Cr2S6O24 | 11.404 | 26 | −33403.07197 | 4.5812 7.4295 | 0.241 | 0.0073 |
| Our DFT code | r2scan+rvv10 (spin) | 500 | Ga2Cr2S6O24 | 11.484 | 26 | −33403.11158 | 4.4781 7.3400 | 0.020 | 0.0104 |
| Our DFT code | r2scan+rvv10 (spin) | 500 | Ga2Cr2S6O24 | 11.472 | 26 | −33403.11345 | 4.4955 7.3532 | 0.072 | 0.0145 |
| Our DFT code | r2scan+rvv10 (spin) | 500 | Ga2Cr2S6O24 | 11.361 | 26 | −33402.78346 | 4.6422 7.3185 | −0.205 | 0.0081 |
| Our DFT code | r2scan+rvv10 (spin) | 500 | Ga2Cr2S6O24 | 11.317 | 26 | −33402.96016 | 4.5832 7.2523 | −2.267 | 0.0048 |
| Our DFT code | r2scan+rvv10 (spin) | 500 | Ga2Cr2S6O24 | 11.094 | 26 | −33403.15047 | 4.8744 7.6214 | −1.478 | 0.0126 |
| Our DFT code | r2scan+rvv10 (spin) | 500 | Ga2Cr2S6O24 | 10.893 | 26 | −33403.28369 | 5.1433 7.9681 | −0.678 | 0.0071 |
| Our DFT code | r2scan+rvv10 (spin) | 500 | Ga2Cr2S6O24 | 10.714 | 26 | −33403.31135 | 5.3879 8.2780 | 0.142 | 0.0085 |
| Our DFT code | r2scan+rvv10 (spin) | 500 | Ga2Cr2S6O24 | 10.746 | 26 | −33403.31666 | 5.3447 8.2238 | −0.027 | 0.0078 |
| Our DFT code | r2scan+rvv10 (spin) | 500 | Ga2Cr2S6O24 | 10.741 | 26 | −33403.31476 | 5.3522 8.2332 | 0.019 | 0.0085 |
